# Searches of neighbouring compositions: Na5SbO

DFT here is VASP in r²SCAN+rVV10. “The potential” is a learned interatomic potential.

Na8Sb2O, as DFT relaxed it:
C2/m; a 26.740, b 6.443, c 5.904, α 90.0, β 90.6, γ 90.0
Na 4h 0.000 0.711 0.500
Na 8j 0.803 0.747 0.318
Na 8j 0.899 0.259 0.688
Na 4i 0.700 0.500 0.120
Na 4g 0.000 0.731 0.000
Na 4i 0.594 0.000 0.902
Sb 4i 0.798 0.500 0.793
Sb 4i 0.908 0.000 0.224
O 4i 0.540 0.000 0.237
Na has 4 Sb/O at 2.28–3.58 Å.

The relaxation of Na8Sb2O on the coarser k-mesh, printed by the script:
step   energy/eV  volume/Å³  force/(eV/Å)  pressure/GPa  cycles
   1  -182.11899    512.205        0.0502        -0.125       9
   2  -182.11352    502.026        0.0519         0.376      13
   3  -182.13013    508.568         0.014         0.068      13

VASP's OSZICAR for Na8Sb2O, on the final 4×4×2 k-mesh:
       N       E                     dE             d eps       ncg     rms          rms(c)
DAV:   1    -0.182641405856E+03   -0.18264E+03   -0.47312E+00  6270   0.149E+01    0.238E+00
DAV:   2    -0.182439670158E+03    0.20174E+00   -0.61767E-01  6990   0.810E+00    0.717E-01
DAV:   3    -0.182433297559E+03    0.63726E-02   -0.12938E-01  7140   0.197E+00    0.488E-01
DAV:   4    -0.182434096902E+03   -0.79934E-03   -0.45203E-02  6615   0.192E+00    0.447E-01
DAV:   5    -0.182427932907E+03    0.61640E-02   -0.20175E-02  6930   0.918E-01    0.751E-02
DAV:   6    -0.182427813962E+03    0.11895E-03   -0.62292E-03  7425   0.366E-01    0.112E-01
DAV:   7    -0.182427363320E+03    0.45064E-03   -0.53363E-04  5295   0.124E-01    0.321E-02
DAV:   8    -0.182427289584E+03    0.73736E-04   -0.26114E-04  4920   0.751E-02    0.116E-02
DAV:   9    -0.182427254769E+03    0.34815E-04   -0.43560E-05  3705   0.469E-02    0.833E-03
DAV:  10    -0.182427243076E+03    0.11693E-04   -0.19716E-06  2805   0.260E-02    0.591E-03
DAV:  11    -0.182427239687E+03    0.33896E-05   -0.14890E-06  2805   0.261E-02
   1 F= -.18242724E+03 E0= -.18242724E+03  d E =-.155499E-13

Na11SbO4, as DFT relaxed it:
C2/m; a 33.040, b 5.833, c 5.631, α 90.0, β 99.7, γ 90.0
Na 8j 0.878 0.254 0.140
Na 8j 0.958 0.249 0.709
Na 8j 0.960 0.750 0.210
Na 8j 0.625 0.762 0.385
Na 8j 0.712 0.754 0.664
Na 4i 0.699 0.000 0.073
Sb 4i 0.800 0.000 0.824
O 2a 0.000 0.000 0.000
O 2d 0.000 0.500 0.500
O 4i 0.582 0.500 0.580
O 4i 0.583 0.000 0.083
O 4i 0.840 0.500 0.324
Na has 3 or 4 Sb/O at 2.25–3.32 Å.

The relaxation of Na11SbO4 on the coarser k-mesh, printed by the script:
step   energy/eV  volume/Å³  force/(eV/Å)  pressure/GPa  cycles
   1  -205.96023    542.586        0.0381        -0.432      10
   2  -205.97172    531.806        0.0368         0.376      11
   3  -205.97771    534.892        0.0077         0.097      13

VASP's OSZICAR for Na11SbO4, on the final 4×4×2 k-mesh:
       N       E                     dE             d eps       ncg     rms          rms(c)
DAV:   1    -0.206167825883E+03   -0.20617E+03   -0.49034E+00  7845   0.126E+01    0.171E+00
DAV:   2    -0.206086536776E+03    0.81289E-01   -0.42199E-01  8820   0.467E+00    0.883E-01
DAV:   3    -0.206074973728E+03    0.11563E-01   -0.37218E-02  9570   0.126E+00    0.461E-01
DAV:   4    -0.206068002380E+03    0.69713E-02   -0.12311E-02  8145   0.786E-01    0.884E-02
DAV:   5    -0.206067085320E+03    0.91706E-03   -0.14069E-03  8955   0.239E-01    0.557E-02
DAV:   6    -0.206066312298E+03    0.77302E-03   -0.31652E-04  9555   0.164E-01    0.208E-02
DAV:   7    -0.206066127216E+03    0.18508E-03   -0.84442E-05  8070   0.621E-02    0.784E-03
DAV:   8    -0.206066049815E+03    0.77401E-04   -0.11690E-05  4455   0.291E-02    0.369E-03
DAV:   9    -0.206066049307E+03    0.50825E-06   -0.34629E-06  3720   0.309E-02
   1 F= -.20606605E+03 E0= -.20606605E+03  d E =-.629514E-28

Na11Sb3O, as DFT relaxed it:
P1; a 8.829, b 8.896, c 10.132, α 70.9, β 89.3, γ 77.5
Na 0.016 0.184 0.383
Na 0.064 0.869 0.260
Na 0.407 0.204 0.384
Na 0.862 0.592 0.520
Na 0.067 0.527 0.162
Na 0.543 0.694 0.933
Na 0.743 0.710 0.223
Na 0.789 0.390 0.173
Na 0.587 0.820 0.614
Na 0.977 0.838 0.613
Na 0.673 0.382 0.452
Na 0.189 0.910 0.967
Na 0.204 0.633 0.823
Na 0.565 0.085 0.771
Na 0.925 0.496 0.834
Na 0.248 0.312 0.772
Na 0.321 0.640 0.545
Na 0.130 0.431 0.476
Na 0.928 0.152 0.737
Na 0.426 0.937 0.231
Na 0.804 0.111 0.029
Na 0.448 0.328 0.063
Sb 0.386 0.596 0.233
Sb 0.261 0.012 0.647
Sb 0.732 0.010 0.349
Sb 0.607 0.427 0.764
Sb 0.139 0.210 0.077
Sb 0.853 0.812 0.918
O 0.898 0.458 0.353
O 0.095 0.565 0.642
Na has 3 or 4 Sb/O at 2.32–3.52 Å.

The relaxation of Na11Sb3O on the coarser k-mesh, printed by the script:
step   energy/eV  volume/Å³  force/(eV/Å)  pressure/GPa  cycles
   1  -256.67587      737.9        0.0354        -0.064      13
   2  -256.67127    723.235        0.0383         0.394      13
   3  -256.68289     732.59        0.0225         0.044      14

VASP's OSZICAR for Na11Sb3O, on the final 3×3×3 k-mesh:
       N       E                     dE             d eps       ncg     rms          rms(c)
DAV:   1    -0.256859375254E+03   -0.25686E+03   -0.63271E+00  7170   0.138E+01    0.192E+00
DAV:   2    -0.256741557436E+03    0.11782E+00   -0.46319E-01  8400   0.737E+00    0.798E-01
DAV:   3    -0.256733808972E+03    0.77485E-02   -0.16364E-01  8625   0.207E+00    0.563E-01
DAV:   4    -0.256735802899E+03   -0.19939E-02   -0.52978E-02  7845   0.182E+00    0.465E-01
DAV:   5    -0.256727674255E+03    0.81286E-02   -0.17389E-02  7965   0.742E-01    0.181E-01
DAV:   6    -0.256727046078E+03    0.62818E-03   -0.14361E-02  8910   0.456E-01    0.147E-01
DAV:   7    -0.256726309099E+03    0.73698E-03   -0.15147E-03  6795   0.207E-01    0.459E-02
DAV:   8    -0.256726295231E+03    0.13868E-04   -0.49637E-04  5475   0.938E-02    0.785E-03
DAV:   9    -0.256726213842E+03    0.81390E-04   -0.27859E-05  4170   0.460E-02    0.438E-03
DAV:  10    -0.256726208393E+03    0.54490E-05   -0.32829E-06  2940   0.360E-02
   1 F= -.25672621E+03 E0= -.25672621E+03  d E =-.301497E-19

Na3Sb, as DFT relaxed it:
P63/mmc; a 5.300, b 5.300, c 9.411, α 90.0, β 90.0, γ 120.0
Na 4f 0.333 0.667 0.917
Na 2b 0.000 0.000 0.250
Sb 2c 0.667 0.333 0.750
Na has 3 or 4 Sb at 3.06–3.44 Å.

The relaxation of Na3Sb on the coarser k-mesh, printed by the script:
step  energy/eV  volume/Å³  force/(eV/Å)  pressure/GPa  cycles
   1  -74.84408    232.298        0.0212        -0.255      13
   2  -74.84691    227.683         0.018         0.173      12
   3  -74.84772     228.96         0.002         0.062      13

VASP's OSZICAR for Na3Sb, on the final 5×5×3 k-mesh:
       N       E                     dE             d eps       ncg     rms          rms(c)
DAV:   1    -0.748876340469E+02   -0.74888E+02   -0.18451E+00  1664   0.135E+01    0.788E-01
DAV:   2    -0.748764962369E+02    0.11138E-01   -0.12118E-01  1832   0.487E+00    0.392E-01
DAV:   3    -0.748730386536E+02    0.34576E-02   -0.28401E-02  1712   0.170E+00    0.119E-01
DAV:   4    -0.748727875575E+02    0.25110E-03   -0.15930E-03  1776   0.870E-01    0.757E-02
DAV:   5    -0.748721633947E+02    0.62416E-03   -0.80297E-04  1824   0.455E-01    0.225E-02
DAV:   6    -0.748721636948E+02   -0.30005E-06   -0.74564E-05  1808   0.169E-01    0.902E-03
DAV:   7    -0.748721258168E+02    0.37878E-04   -0.27801E-06   976   0.273E-02    0.325E-03
DAV:   8    -0.748721525460E+02   -0.26729E-04   -0.57455E-07   640   0.303E-02    0.118E-03
DAV:   9    -0.748721455124E+02    0.70336E-05   -0.30437E-07   640   0.126E-02    0.364E-04
DAV:  10    -0.748721473237E+02   -0.18113E-05   -0.17224E-07   640   0.163E-02
   1 F= -.74872147E+02 E0= -.74872147E+02  d E =-.472904E-20

The lowest states of the two searches for Na8Sb2O, in the potential:
group  atoms  Å³/atom  meV/atom
C2/m      22    23.28       0.0
C2/m      22    23.29       0.0
Aea2      44    24.04       0.7
Aea2      44    24.04       0.7
I4/m      22    24.00       1.6
I4/m      22    24.00       1.6
Cm        22    23.21       2.8
Cm        22    23.21       2.8
P21/m     22    23.22       4.5
P21/m     22    23.23       4.5
C2/m      22    23.15       5.3
C2/m      22    23.15       5.3

The lowest of them:
C2/m; a 26.929, b 6.490, c 5.862, α 90.0, β 90.3, γ 90.0
Na 4h 0.000 0.711 0.500
Na 8j 0.803 0.748 0.317
Na 8j 0.899 0.260 0.685
Na 4i 0.701 0.500 0.125
Na 4g 0.000 0.729 0.000
Na 4i 0.595 0.000 0.904
Sb 4i 0.798 0.500 0.790
Sb 4i 0.908 0.000 0.223
O 4i 0.541 0.000 0.238
Na has 4 Sb/O at 2.29–3.58 Å.

The lowest of them:
P21/m; a 6.101, b 10.819, c 6.174, α 90.0, β 90.3, γ 90.0
Na 2e 0.393 0.250 0.820
Na 2e 0.964 0.250 0.980
Na 2e 0.275 0.250 0.273
Na 4f 0.538 0.473 0.208
Na 4f 0.017 0.511 0.230
Sb 2e 0.773 0.250 0.485
O 4f 0.242 0.407 0.008
Na has 3 or 4 Sb/O at 2.25–3.38 Å.

The lowest states of the two searches for Na11Sb3O, in the potential:
group  atoms  Å³/atom  meV/atom
P-1       30    24.60       0.0
P1        30    24.61       0.6
P1        30    26.02       2.4
P1        30    24.63       2.5
P-1       30    25.58       2.6
P1        30    24.42       2.6
Cm        30    24.64       3.0
P1        30    26.27       3.3
P1        30    26.26       3.3
P1        30    24.24       6.9
C2/m      30    24.96       8.2
Cm        30    24.42       8.5

The lowest of them:
P1; a 8.833, b 8.918, c 10.194, α 70.7, β 89.1, γ 77.3
Na 0.019 0.184 0.385
Na 0.065 0.871 0.260
Na 0.410 0.201 0.385
Na 0.862 0.591 0.521
Na 0.068 0.526 0.161
Na 0.547 0.693 0.934
Na 0.746 0.709 0.223
Na 0.790 0.384 0.177
Na 0.583 0.821 0.612
Na 0.974 0.839 0.612
Na 0.671 0.385 0.452
Na 0.190 0.912 0.967
Na 0.203 0.639 0.818
Na 0.566 0.085 0.772
Na 0.925 0.496 0.835
Na 0.246 0.313 0.774
Na 0.322 0.636 0.544
Na 0.130 0.431 0.476
Na 0.928 0.151 0.737
Na 0.426 0.937 0.225
Na 0.803 0.110 0.030
Na 0.446 0.330 0.062
Sb 0.386 0.596 0.233
Sb 0.260 0.015 0.649
Sb 0.732 0.008 0.348
Sb 0.607 0.427 0.764
Sb 0.139 0.210 0.078
Sb 0.854 0.812 0.918
O 0.898 0.457 0.355
O 0.095 0.566 0.642
Na has 3 or 4 Sb/O at 2.33–3.54 Å.

The lowest states of the two searches for Na9SbO3, in the potential:
group  atoms  Å³/atom  meV/atom
C2/m      26    17.72       0.0
C2/m      26    17.72       0.0
Cmc21     26    17.74       1.2
Cmc21     26    17.74       1.2
P-1       52    17.77       1.9
P-1       52    17.77       1.9
P21       26    19.10       3.3
P1        52    19.02       4.3
P-1       26    19.03       5.6
P-1       26    19.03       5.6
P21       26    18.53       5.6
P1        26    18.98       6.0

The lowest of them:
C2/m; a 27.254, b 5.916, c 5.715, α 90.0, β 90.0, γ 90.0
Na 4i 0.690 0.000 0.117
Na 8j 0.601 0.764 0.509
Na 8j 0.902 0.745 0.014
Na 8j 0.796 0.255 0.303
Na 4g 0.000 0.750 0.000
Na 4h 0.000 0.752 0.500
Sb 4i 0.690 0.500 0.226
O 4i 0.950 0.500 0.750
O 4i 0.549 0.500 0.749
O 4i 0.858 0.500 0.234
Na has 3 or 4 Sb/O at 2.25–3.40 Å.

The lowest states of the two searches for Na11SbO4, in the potential:
group  atoms  Å³/atom  meV/atom
C2/m      32    16.96       0.0
P21/m     32    16.95       0.1
Pmn21     32    16.98       1.1
Imm2      32    16.98       1.2
P1        32    17.04       4.3
P1        32    17.04       4.3
P-1       32    17.70      10.3
P-1       32    17.70      10.3
P1        32    18.11      10.7
Pc        32    17.67      11.9
Cc        32    17.68      11.9
P1        16    18.09      12.3

The lowest of them:
C2/m; a 33.265, b 5.840, c 5.668, α 90.0, β 99.7, γ 90.0
Na 8j 0.877 0.745 0.615
Na 8j 0.958 0.751 0.207
Na 8j 0.959 0.250 0.710
Na 8j 0.626 0.237 0.865
Na 8j 0.712 0.246 0.760
Na 4i 0.699 0.000 0.327
Sb 4i 0.800 0.000 0.778
O 2a 0.000 0.000 0.000
O 2d 0.000 0.500 0.500
O 4i 0.582 0.500 0.584
O 4i 0.583 0.000 0.082
O 4i 0.840 0.500 0.358
Na has 3 or 4 Sb/O at 2.25–3.35 Å.
